# Carrier masses and polarons: NaZn2AsSe, polymorph S233

The nominal charges in NaZn2AsSe are Na +1, Zn +2, As -3 and Se -2.

Band edges (VASP, r²SCAN with spin–orbit coupling; interpolated by BoltzTraP2)
| State | Share that it stands for at 300 K | k-points | Valence top (eV) | Conduction bottom (eV) | Gap (eV) | Fit's miss at held-out points (meV) |
| --- | --- | --- | --- | --- | --- | --- |
| S233 | 1.00 | 70 | 2.910 | 3.868 | 0.957 | 1.2 |

Effective masses at 300 K and a net doping of 10¹⁷ per cm³, in mₑ (BoltzTraP2; the conductivity mass is the harmonic mean of three perpendicular axes; k and [u v w], a lattice direction within 8°, refer to the cell that was run, which may be oblique and unlike the conventional one, and directions in round brackets are Cartesian in its frame; ± is the largest change with a tenth of the k-points left out)
| State | Carriers | Edge's character in the run that relaxed the cell | Edge at k | Valleys there, with spin | Band's width (eV) | Conductivity mass | Lightest | Heaviest | Density-of-states mass |
| --- | --- | --- | --- | --- | --- | --- | --- | --- | --- |
| S233 | holes | As p 65%, Zn p 16%, Zn d 14% | (0, 0, 0) | 2 | 1.72 | 0.337 ± 0.011 | 0.23 along [−1 2 0] | 14 along [0 0 1] | 0.64 |
| S233 | electrons | Zn s 41%, Se s 31%, As s 12% | (0, 0, 0) | 2 | 2.01 | 0.152 ± 0.001 | 0.14 along (0.71, 0.71, 0.00) | 0.20 along [0 0 1] | 0.15 |

Masses from the levels 0.04 Å⁻¹ to either side of the edge, without spin–orbit coupling, as harmonic means over three axes, in mₑ (VASP; calculated for the states listed)
| State | Carriers | r²SCAN | HSE06 |
| --- | --- | --- | --- |
| S233 | holes | 0.26 | 0.25 |
| S233 | electrons | 0.14 | 0.14 |

Polarons at 300 K (Feynman's model, with the calculated permittivities and phonons; 1/ε∞ − 1/ε₀ is worked out along x, y and z and then averaged, so it can differ from what other averages of the same tensors give; α goes as the root of the mass, here the conductivity mass above; no binding or mobility where the radius is under 5 Å)
| State | Carriers | Mass (mₑ) | 1/ε∞ − 1/ε₀ | Phonon (meV) | Coupling α | Binding at 0 K (meV) | Radius (Å) | Mobility (cm²/(V s)) |
| --- | --- | --- | --- | --- | --- | --- | --- | --- |
| S233 | holes | 0.337 | 0.0561 | 24.6 | 0.77 | 19 | 36 | 130 |
| S233 | electrons | 0.152 | 0.0561 | 24.6 | 0.51 | 13 | 66 | 440 |

The undoped crystal, with the gap for atoms at rest widened by 0.72 eV, as the dielectric-dependent hybrid of r²SCAN widens it
| State | T (K) | Gap (eV) | N_c (per cm³) | N_v (per cm³) | Carriers of each kind (per cm³) |
| --- | --- | --- | --- | --- | --- |
| S233 | 300 | 1.68 | 1.4×10¹⁸ | 1.3×10¹⁹ | 33000 |
| S233 | 600 | 1.68 | 4.3×10¹⁸ | 4.7×10¹⁹ | 1.3×10¹² |
| S233 | 900 | 1.68 | 8.6×10¹⁸ | 1.0×10²⁰ | 5.8×10¹⁴ |

Dopants as hydrogen atoms in a round band (no level where the radius is under 5 Å), and the doped crystal at 300 K with one time between collisions (none for a conductivity mass over 3, and no Hall factor across an axis with such a mass)
| State | Carriers | Dopant's binding (meV) | Its radius (Å) | Mean plasma energy, screened by ε∞, at 10²⁰ per cm³ (eV) | Hall factor at 10¹⁷, for a field along the lightest, middle and heaviest axes |
| --- | --- | --- | --- | --- | --- |
| S233 | holes | 29 | 20 | 0.19 | none, none, 1.10 |
| S233 | electrons | 13 | 43 | 0.28 | 1.00, 1.00, 1.01 |

No mobility from the Boltzmann equation
For holes and electrons: It would need the elastic constants of this cell from DFT.

Wall time and hardware
VASP, r²SCAN with spin–orbit coupling, the density and the bands at 70 k-points, with their fit; 10 atoms; 14 minutes on 60 CPUs
VASP, HSE06 and r²SCAN, the densities and the levels beside both edges; 10 atoms; 26 minutes on 60 CPUs
VASP, r²SCAN, one strained cell; 10 atoms; 216 s on 16 CPUs (AMD EPYC)
PET-MAD, the atoms' shifts under six strains; 10 atoms; 32 s on 4 CPUs (AMD EPYC)
